# Tests for magnetic moments: Cs7K6Rb7Tl7N9

The nominal charges in Cs7K6Rb7Tl7N9 are Cs +1, K +1, Rb +1, Tl +1 and N -3.

Our DFT code, spin-polarised r²SCAN, polymorph F1 (state F1-950), seeded moments: parallel (some lines and columns)
Crystal: 36 atoms, lattice volume = 1683.932 Å³
Starting moments: Σ|m| = 36 μB on 36 of 36 sites
SCF iter   1: F=-155372.694071 eV  dr2=3.65e2  M=2.461 μB ∫|m|=3.626 μB
SCF iter   2: F=-155587.785448 eV  dr2=1.15e2  M=1.543 μB ∫|m|=2.677 μB
SCF iter  59: F=-155680.046271 eV  dr2=3.57e-4  M=4.498 μB ∫|m|=6.201 μB
SCF iter 116: F=-155680.050202 eV  dr2=1.68e-6  M=4.471 μB ∫|m|=6.264 μB
SCF converged after 116 iterations
Magnetization: 4.4709 μB (160.2354 up, 155.7646 down)
Absolute magnetization: 6.2692 μB (∫|ρ↑−ρ↓|, with the PAW one-centre terms)
E sigma→0 (E₀):  -155680.044362 eV

Our DFT code, spin-polarised r²SCAN, polymorph F1 (state F1-950), seeded moments: opposed 1 (some lines and columns)
Crystal: 36 atoms, lattice volume = 1683.932 Å³
Starting moments: Σ|m| = 36 μB on 36 of 36 sites
SCF iter   1: F=-155362.700874 eV  dr2=3.74e2  M=-0.504 μB ∫|m|=4.689 μB
SCF iter   2: F=-155591.284698 eV  dr2=1.10e2  M=-0.356 μB ∫|m|=4.325 μB
SCF iter  11: F=-155679.385262 eV  dr2=6.55e-1  M=-3.406 μB ∫|m|=4.524 μB
SCF iter  20: F=-155680.072991 eV  dr2=3.69e-7  M=-3.478 μB ∫|m|=6.023 μB
SCF converged after 20 iterations
Magnetization: -3.4783 μB (156.2608 up, 159.7392 down)
Absolute magnetization: 6.0285 μB (∫|ρ↑−ρ↓|, with the PAW one-centre terms)
E sigma→0 (E₀):  -155680.067782 eV

Our DFT code, spin-polarised r²SCAN, polymorph F1 (state F1-950), seeded moments: opposed 2 (some lines and columns)
Crystal: 36 atoms, lattice volume = 1683.932 Å³
Starting moments: Σ|m| = 36 μB on 36 of 36 sites
SCF iter   1: F=-155363.173922 eV  dr2=3.74e2  M=0.405 μB ∫|m|=3.933 μB
SCF iter   2: F=-155583.386905 eV  dr2=1.19e2  M=0.117 μB ∫|m|=3.264 μB
SCF iter  12: F=-155678.886602 eV  dr2=1.24e0  M=1.411 μB ∫|m|=3.771 μB
SCF iter  22: F=-155680.066813 eV  dr2=1.25e-7  M=1.340 μB ∫|m|=5.852 μB
SCF converged after 22 iterations
Magnetization: 1.3399 μB (158.6700 up, 157.3300 down)
Absolute magnetization: 5.8598 μB (∫|ρ↑−ρ↓|, with the PAW one-centre terms)
E sigma→0 (E₀):  -155680.057807 eV

Our DFT code, spin-polarised r²SCAN, polymorph F1 (state F1-950), seeded moments: after the fixed-moment scan (some lines and columns)
Crystal: 36 atoms, lattice volume = 1683.932 Å³
Starting moments: Σ|m| = 0.89 μB on 6 of 36 sites
SCF iter   1: F=-155359.303743 eV  dr2=3.78e2  M=0.013 μB ∫|m|=0.170 μB
SCF iter   2: F=-155585.440700 eV  dr2=1.18e2  M=0.006 μB ∫|m|=0.116 μB
SCF iter  15: F=-155679.952037 eV  dr2=1.01e-2  M=3.314 μB ∫|m|=4.032 μB
SCF iter  28: F=-155680.081066 eV  dr2=3.86e-7  M=3.013 μB ∫|m|=6.155 μB
SCF converged after 28 iterations
Magnetization: 3.0129 μB (159.5065 up, 156.4935 down)
Absolute magnetization: 6.1612 μB (∫|ρ↑−ρ↓|, with the PAW one-centre terms)
E sigma→0 (E₀):  -155680.075158 eV

Fixed total moments in r²SCAN, polymorph F1 (state F1-950). The parallel start kept small moments, so its end isn't the state with M = 0
M (μB a cell)  E (eV)         above that end (meV a cell)
0.9            -155680.0593   -14.93
1.8            -155679.97501  69.36
3.6            -155680.08156  -37.20
7.2            -155679.70739  336.97
14.4           -155677.38449  2659.87

Our DFT code, spin-polarised r²SCAN, polymorph S143, seeded moments: parallel (some lines and columns)
Crystal: 36 atoms, lattice volume = 1698.818 Å³
Starting moments: Σ|m| = 36 μB on 36 of 36 sites
SCF iter   1: F=-155334.398334 eV  dr2=4.04e2  M=1.858 μB ∫|m|=3.188 μB
SCF iter   2: F=-155584.233398 eV  dr2=1.17e2  M=1.143 μB ∫|m|=2.386 μB
SCF iter  16: F=-155680.154889 eV  dr2=8.00e-3  M=4.493 μB ∫|m|=6.148 μB
SCF iter  30: F=-155680.165133 eV  dr2=1.04e-6  M=4.486 μB ∫|m|=6.334 μB
SCF converged after 30 iterations
Magnetization: 4.4862 μB (160.2431 up, 155.7569 down)
Absolute magnetization: 6.3389 μB (∫|ρ↑−ρ↓|, with the PAW one-centre terms)
E sigma→0 (E₀):  -155680.161181 eV

Our DFT code, spin-polarised r²SCAN, polymorph S143, seeded moments: opposed 1 (some lines and columns)
Crystal: 36 atoms, lattice volume = 1698.818 Å³
Starting moments: Σ|m| = 36 μB on 36 of 36 sites
SCF iter   1: F=-155330.682583 eV  dr2=4.07e2  M=0.139 μB ∫|m|=4.837 μB
SCF iter   2: F=-155562.835014 eV  dr2=1.41e2  M=0.036 μB ∫|m|=4.185 μB
SCF iter  12: F=-155667.110668 eV  dr2=1.39e1  M=0.074 μB ∫|m|=2.492 μB
SCF iter  23: F=-155680.185823 eV  dr2=2.76e-7  M=-1.297 μB ∫|m|=5.891 μB
SCF converged after 23 iterations
Magnetization: -1.2967 μB (157.3516 up, 158.6484 down)
Absolute magnetization: 5.8999 μB (∫|ρ↑−ρ↓|, with the PAW one-centre terms)
E sigma→0 (E₀):  -155680.179202 eV

Our DFT code, spin-polarised r²SCAN, polymorph S143, seeded moments: opposed 2 (some lines and columns)
Crystal: 36 atoms, lattice volume = 1698.818 Å³
Starting moments: Σ|m| = 36 μB on 36 of 36 sites
SCF iter   1: F=-155325.671133 eV  dr2=4.13e2  M=-0.350 μB ∫|m|=4.771 μB
SCF iter   2: F=-155574.430999 eV  dr2=1.29e2  M=-0.436 μB ∫|m|=3.763 μB
SCF iter  31: F=-155680.174417 eV  dr2=4.76e-3  M=-0.750 μB ∫|m|=5.497 μB
SCF iter  60: F=-155680.186394 eV  dr2=1.46e-6  M=-0.829 μB ∫|m|=5.918 μB
SCF converged after 60 iterations
Magnetization: -0.8292 μB (157.5854 up, 158.4146 down)
Absolute magnetization: 5.9266 μB (∫|ρ↑−ρ↓|, with the PAW one-centre terms)
E sigma→0 (E₀):  -155680.179682 eV

Our DFT code, spin-polarised r²SCAN, polymorph S143, seeded moments: after the fixed-moment scan (some lines and columns)
Crystal: 36 atoms, lattice volume = 1698.818 Å³
Starting moments: Σ|m| = 0.87 μB on 6 of 36 sites
SCF iter   1: F=-155331.110359 eV  dr2=4.07e2  M=0.013 μB ∫|m|=0.157 μB
SCF iter   2: F=-155559.487387 eV  dr2=1.46e2  M=0.009 μB ∫|m|=0.110 μB
SCF iter  15: F=-155680.062027 eV  dr2=5.25e-3  M=1.576 μB ∫|m|=3.530 μB
SCF iter  28: F=-155680.186409 eV  dr2=1.39e-7  M=1.520 μB ∫|m|=6.005 μB
SCF converged after 28 iterations
Magnetization: 1.5200 μB (158.7600 up, 157.2400 down)
Absolute magnetization: 6.0142 μB (∫|ρ↑−ρ↓|, with the PAW one-centre terms)
E sigma→0 (E₀):  -155680.182474 eV

Fixed total moments in r²SCAN, polymorph S143. The parallel start kept small moments, so its end isn't the state with M = 0
M (μB a cell)  E (eV)         above that end (meV a cell)
0.9            -155680.15642  4.76
1.8            -155680.16832  -7.14
3.6            -155680.14658  14.60
7.2            -155679.80455  356.63
14.4           -155677.40165  2759.54

Our DFT code, spin-polarised r²SCAN, polymorph S159, seeded moments: parallel (some lines and columns)
Crystal: 36 atoms, lattice volume = 1697.449 Å³
Starting moments: Σ|m| = 36 μB on 36 of 36 sites
SCF iter   1: F=-155384.102009 eV  dr2=3.57e2  M=2.218 μB ∫|m|=3.532 μB
SCF iter   2: F=-155603.573596 eV  dr2=1.02e2  M=1.613 μB ∫|m|=2.740 μB
SCF iter  18: F=-155680.047057 eV  dr2=5.54e-3  M=2.821 μB ∫|m|=5.364 μB
SCF iter  35: F=-155680.071995 eV  dr2=1.55e-6  M=3.445 μB ∫|m|=5.987 μB
SCF converged after 35 iterations
Magnetization: 3.4454 μB (159.7227 up, 156.2773 down)
Absolute magnetization: 5.9939 μB (∫|ρ↑−ρ↓|, with the PAW one-centre terms)
E sigma→0 (E₀):  -155680.066452 eV

Our DFT code, spin-polarised r²SCAN, polymorph S159, seeded moments: opposed 1 (some lines and columns)
Crystal: 36 atoms, lattice volume = 1697.449 Å³
Starting moments: Σ|m| = 36 μB on 36 of 36 sites
SCF iter   1: F=-155389.780156 eV  dr2=3.50e2  M=-0.038 μB ∫|m|=4.439 μB
SCF iter   2: F=-155332.588563 eV  dr2=3.83e2  M=0.229 μB ∫|m|=4.222 μB
SCF iter  11: F=-155679.631413 eV  dr2=3.66e-1  M=0.363 μB ∫|m|=2.677 μB
SCF iter  21: F=-155680.078492 eV  dr2=1.01e-7  M=0.392 μB ∫|m|=5.662 μB
SCF converged after 21 iterations
Magnetization: 0.3920 μB (158.1960 up, 157.8040 down)
Absolute magnetization: 5.6688 μB (∫|ρ↑−ρ↓|, with the PAW one-centre terms)
E sigma→0 (E₀):  -155680.074666 eV

Our DFT code, spin-polarised r²SCAN, polymorph S159, seeded moments: opposed 2 (some lines and columns)
Crystal: 36 atoms, lattice volume = 1697.449 Å³
Starting moments: Σ|m| = 36 μB on 36 of 36 sites
SCF iter   1: F=-155387.218889 eV  dr2=3.53e2  M=0.080 μB ∫|m|=3.881 μB
SCF iter   2: F=-155622.487251 eV  dr2=7.81e1  M=0.192 μB ∫|m|=3.395 μB
SCF iter  10: F=-155679.974254 eV  dr2=1.81e-2  M=0.247 μB ∫|m|=3.370 μB
SCF iter  18: F=-155680.096628 eV  dr2=1.53e-7  M=0.464 μB ∫|m|=5.417 μB
SCF converged after 18 iterations
Magnetization: 0.4640 μB (158.2320 up, 157.7680 down)
Absolute magnetization: 5.4249 μB (∫|ρ↑−ρ↓|, with the PAW one-centre terms)
E sigma→0 (E₀):  -155680.093445 eV

Fixed total moments in r²SCAN, polymorph S159. The parallel start kept small moments, so its end isn't the state with M = 0
M (μB a cell)  E (eV)         above that end (meV a cell)
0.9            -155680.01818  48.27
1.8            -155680.04528  21.17
3.6            -155680.05895  7.50
7.2            -155679.67572  390.73
14.4           -155677.3395   2726.95

Our DFT code, spin-polarised r²SCAN, polymorph S335, seeded moments: parallel (some lines and columns)
Crystal: 36 atoms, lattice volume = 1739.394 Å³
Starting moments: Σ|m| = 36 μB on 36 of 36 sites
SCF iter   1: F=-155324.835338 eV  dr2=4.19e2  M=2.818 μB ∫|m|=3.928 μB
SCF iter   2: F=-155610.618729 eV  dr2=9.29e1  M=1.634 μB ∫|m|=2.779 μB
SCF iter  10: F=-155679.855321 eV  dr2=4.10e-2  M=2.095 μB ∫|m|=2.450 μB
SCF iter  18: F=-155679.991558 eV  dr2=9.91e-8  M=1.043 μB ∫|m|=4.614 μB
SCF converged after 18 iterations
Magnetization: 1.0433 μB (158.5217 up, 157.4783 down)
Absolute magnetization: 4.6271 μB (∫|ρ↑−ρ↓|, with the PAW one-centre terms)
E sigma→0 (E₀):  -155679.987698 eV

Our DFT code, spin-polarised r²SCAN, polymorph S335, seeded moments: opposed 1 (some lines and columns)
Crystal: 36 atoms, lattice volume = 1739.394 Å³
Starting moments: Σ|m| = 36 μB on 36 of 36 sites
SCF iter   1: F=-155383.931831 eV  dr2=3.58e2  M=-0.046 μB ∫|m|=4.443 μB
SCF iter   2: F=-155293.413716 eV  dr2=4.24e2  M=0.137 μB ∫|m|=4.154 μB
SCF iter  11: F=-155679.743708 eV  dr2=1.73e-1  M=1.063 μB ∫|m|=1.886 μB
SCF iter  20: F=-155679.996979 eV  dr2=1.21e-7  M=1.478 μB ∫|m|=4.726 μB
SCF converged after 20 iterations
Magnetization: 1.4783 μB (158.7391 up, 157.2609 down)
Absolute magnetization: 4.7406 μB (∫|ρ↑−ρ↓|, with the PAW one-centre terms)
E sigma→0 (E₀):  -155679.991452 eV

Our DFT code, spin-polarised r²SCAN, polymorph S335, seeded moments: opposed 2 (some lines and columns)
Crystal: 36 atoms, lattice volume = 1739.394 Å³
Starting moments: Σ|m| = 36 μB on 36 of 36 sites
SCF iter   1: F=-155322.874709 eV  dr2=4.22e2  M=0.641 μB ∫|m|=5.166 μB
SCF iter   2: F=-155630.676263 eV  dr2=6.93e1  M=-0.173 μB ∫|m|=3.208 μB
SCF iter  54: F=-155679.957645 eV  dr2=3.12e-4  M=0.733 μB ∫|m|=4.162 μB
SCF iter 106: F=-155679.957732 eV  dr2=1.54e-6  M=0.704 μB ∫|m|=4.157 μB
SCF converged after 106 iterations
Magnetization: 0.7039 μB (158.3520 up, 157.6480 down)
Absolute magnetization: 4.1692 μB (∫|ρ↑−ρ↓|, with the PAW one-centre terms)
E sigma→0 (E₀):  -155679.951302 eV

Fixed total moments in r²SCAN, polymorph S335. The parallel start kept small moments, so its end isn't the state with M = 0
M (μB a cell)  E (eV)         above that end (meV a cell)
0.9            -155679.98531  2.39
1.8            -155679.96016  27.54
3.6            -155679.96293  24.77
7.2            -155679.52713  460.57
14.4           -155677.15989  2827.81

Our DFT code, spin-polarised r²SCAN, polymorph S117, seeded moments: parallel (some lines and columns)
Crystal: 36 atoms, lattice volume = 1705.212 Å³
Starting moments: Σ|m| = 36 μB on 36 of 36 sites
SCF iter   1: F=-155383.387525 eV  dr2=3.58e2  M=1.890 μB ∫|m|=3.158 μB
SCF iter   2: F=-155601.938781 eV  dr2=1.03e2  M=1.654 μB ∫|m|=2.784 μB
SCF iter  11: F=-155679.895400 eV  dr2=3.55e-2  M=3.018 μB ∫|m|=5.121 μB
SCF iter  20: F=-155679.949530 eV  dr2=1.67e-7  M=2.984 μB ∫|m|=5.577 μB
SCF converged after 20 iterations
Magnetization: 2.9841 μB (159.4920 up, 156.5080 down)
Absolute magnetization: 5.5840 μB (∫|ρ↑−ρ↓|, with the PAW one-centre terms)
E sigma→0 (E₀):  -155679.944457 eV

Our DFT code, spin-polarised r²SCAN, polymorph S117, seeded moments: opposed 1 (some lines and columns)
Crystal: 36 atoms, lattice volume = 1705.212 Å³
Starting moments: Σ|m| = 36 μB on 36 of 36 sites
SCF iter   1: F=-155387.301609 eV  dr2=3.53e2  M=-0.062 μB ∫|m|=4.556 μB
SCF iter   2: F=-155621.417858 eV  dr2=7.96e1  M=-0.080 μB ∫|m|=4.211 μB
SCF iter  11: F=-155679.908647 eV  dr2=2.07e-2  M=-0.677 μB ∫|m|=3.285 μB
SCF iter  21: F=-155680.030036 eV  dr2=4.20e-7  M=-1.021 μB ∫|m|=5.622 μB
SCF converged after 21 iterations
Magnetization: -1.0211 μB (157.4894 up, 158.5106 down)
Absolute magnetization: 5.6321 μB (∫|ρ↑−ρ↓|, with the PAW one-centre terms)
E sigma→0 (E₀):  -155680.028878 eV

Our DFT code, spin-polarised r²SCAN, polymorph S117, seeded moments: opposed 2 (some lines and columns)
Crystal: 36 atoms, lattice volume = 1705.212 Å³
Starting moments: Σ|m| = 36 μB on 36 of 36 sites
SCF iter   1: F=-155384.517254 eV  dr2=3.56e2  M=-0.099 μB ∫|m|=3.408 μB
SCF iter   2: F=-155629.733128 eV  dr2=7.04e1  M=0.015 μB ∫|m|=2.942 μB
SCF iter  11: F=-155679.988677 eV  dr2=3.44e-4  M=0.502 μB ∫|m|=4.592 μB
SCF iter  21: F=-155680.032494 eV  dr2=1.24e-7  M=0.466 μB ∫|m|=5.397 μB
SCF converged after 21 iterations
Magnetization: 0.4658 μB (158.2329 up, 157.7671 down)
Absolute magnetization: 5.4089 μB (∫|ρ↑−ρ↓|, with the PAW one-centre terms)
E sigma→0 (E₀):  -155680.028622 eV

Our DFT code, spin-polarised r²SCAN, polymorph S117, seeded moments: after the fixed-moment scan (some lines and columns)
Crystal: 36 atoms, lattice volume = 1705.212 Å³
Starting moments: Σ|m| = 0.27 μB on 2 of 36 sites
SCF iter   1: F=-155387.496572 eV  dr2=3.55e2  M=0.002 μB ∫|m|=0.049 μB
SCF iter   2: F=-155445.330295 eV  dr2=2.65e2  M=0.006 μB ∫|m|=0.035 μB
SCF iter  34: F=-155679.986866 eV  dr2=1.24e-3  M=0.992 μB ∫|m|=4.928 μB
SCF iter  66: F=-155679.991710 eV  dr2=9.72e-7  M=1.000 μB ∫|m|=5.022 μB
SCF converged after 66 iterations
Magnetization: 1.0000 μB (158.5000 up, 157.5000 down)
Absolute magnetization: 5.0342 μB (∫|ρ↑−ρ↓|, with the PAW one-centre terms)
E sigma→0 (E₀):  -155679.990623 eV

Fixed total moments in r²SCAN, polymorph S117. The parallel start kept small moments, so its end isn't the state with M = 0
M (μB a cell)  E (eV)         above that end (meV a cell)
0.9            -155680.01736  -72.90
1.8            -155679.97463  -30.17
3.6            -155679.94957  -5.11
7.2            -155679.52179  422.67
14.4           -155677.25078  2693.68

Our DFT code, spin-polarised r²SCAN, polymorph S300, seeded moments: parallel (some lines and columns)
Crystal: 36 atoms, lattice volume = 1673.701 Å³
Starting moments: Σ|m| = 36 μB on 36 of 36 sites
SCF iter   1: F=-155362.886488 eV  dr2=3.73e2  M=3.057 μB ∫|m|=4.121 μB
SCF iter   2: F=-155581.433461 eV  dr2=1.22e2  M=1.892 μB ∫|m|=2.953 μB
SCF iter  44: F=-155679.977531 eV  dr2=2.08e-4  M=4.498 μB ∫|m|=6.178 μB
SCF iter  87: F=-155679.975013 eV  dr2=1.13e-6  M=4.494 μB ∫|m|=6.175 μB
SCF converged after 87 iterations
Magnetization: 4.4943 μB (160.2471 up, 155.7529 down)
Absolute magnetization: 6.1816 μB (∫|ρ↑−ρ↓|, with the PAW one-centre terms)
E sigma→0 (E₀):  -155679.970843 eV

Our DFT code, spin-polarised r²SCAN, polymorph S300, seeded moments: opposed 1 (some lines and columns)
Crystal: 36 atoms, lattice volume = 1673.701 Å³
Starting moments: Σ|m| = 36 μB on 36 of 36 sites
SCF iter   1: F=-155358.566367 eV  dr2=3.76e2  M=0.300 μB ∫|m|=4.592 μB
SCF iter   2: F=-155586.087619 eV  dr2=1.16e2  M=0.239 μB ∫|m|=4.187 μB
SCF iter  11: F=-155678.835618 eV  dr2=9.24e-1  M=-0.081 μB ∫|m|=1.061 μB
SCF iter  20: F=-155680.030833 eV  dr2=2.35e-7  M=-0.998 μB ∫|m|=5.762 μB
SCF converged after 20 iterations
Magnetization: -0.9979 μB (157.5010 up, 158.4990 down)
Absolute magnetization: 5.7711 μB (∫|ρ↑−ρ↓|, with the PAW one-centre terms)
E sigma→0 (E₀):  -155680.027314 eV

Our DFT code, spin-polarised r²SCAN, polymorph S300, seeded moments: opposed 2 (some lines and columns)
Crystal: 36 atoms, lattice volume = 1673.701 Å³
Starting moments: Σ|m| = 36 μB on 36 of 36 sites
SCF iter   1: F=-155348.375662 eV  dr2=3.88e2  M=-0.164 μB ∫|m|=4.441 μB
SCF iter   2: F=-155548.530192 eV  dr2=1.64e2  M=-0.047 μB ∫|m|=3.607 μB
SCF iter  36: F=-155679.948447 eV  dr2=3.32e-5  M=-2.021 μB ∫|m|=5.472 μB
SCF iter  71: F=-155679.949046 eV  dr2=9.01e-7  M=-2.017 μB ∫|m|=5.538 μB
SCF converged after 71 iterations
Magnetization: -2.0173 μB (156.9914 up, 159.0086 down)
Absolute magnetization: 5.5487 μB (∫|ρ↑−ρ↓|, with the PAW one-centre terms)
E sigma→0 (E₀):  -155679.943207 eV

Our DFT code, spin-polarised r²SCAN, polymorph S300, seeded moments: after the fixed-moment scan (some lines and columns)
Crystal: 36 atoms, lattice volume = 1673.701 Å³
Starting moments: Σ|m| = 0.82 μB on 6 of 36 sites
SCF iter   1: F=-155355.905682 eV  dr2=3.80e2  M=0.001 μB ∫|m|=0.147 μB
SCF iter   2: F=-155587.551260 eV  dr2=1.15e2  M=0.000 μB ∫|m|=0.101 μB
SCF iter  20: F=-155679.997131 eV  dr2=1.96e-4  M=1.871 μB ∫|m|=5.545 μB
SCF iter  38: F=-155680.019668 eV  dr2=2.49e-7  M=1.478 μB ∫|m|=6.021 μB
SCF converged after 38 iterations
Magnetization: 1.4782 μB (158.7391 up, 157.2609 down)
Absolute magnetization: 6.0304 μB (∫|ρ↑−ρ↓|, with the PAW one-centre terms)
E sigma→0 (E₀):  -155680.014700 eV

Fixed total moments in r²SCAN, polymorph S300. The parallel start kept small moments, so its end isn't the state with M = 0
M (μB a cell)  E (eV)         above that end (meV a cell)
0.9            -155679.96238  8.47
1.8            -155679.97808  -7.24
3.6            -155679.92519  45.65
7.2            -155679.6464   324.44
14.4           -155677.17156  2799.28

Our DFT code, spin-polarised r²SCAN, polymorph S321, seeded moments: parallel (some lines and columns)
Crystal: 36 atoms, lattice volume = 1709.259 Å³
Starting moments: Σ|m| = 36 μB on 36 of 36 sites
SCF iter   1: F=-155339.465477 eV  dr2=3.98e2  M=2.288 μB ∫|m|=3.434 μB
SCF iter   2: F=-154775.583717 eV  dr2=9.60e2  M=4.448 μB ∫|m|=4.856 μB
SCF iter  15: F=-155679.731802 eV  dr2=1.65e-1  M=3.068 μB ∫|m|=3.630 μB
SCF iter  28: F=-155679.994755 eV  dr2=2.84e-7  M=3.240 μB ∫|m|=5.965 μB
SCF converged after 28 iterations
Magnetization: 3.2402 μB (159.6201 up, 156.3799 down)
Absolute magnetization: 5.9701 μB (∫|ρ↑−ρ↓|, with the PAW one-centre terms)
E sigma→0 (E₀):  -155679.988931 eV

Our DFT code, spin-polarised r²SCAN, polymorph S321, seeded moments: opposed 1 (some lines and columns)
Crystal: 36 atoms, lattice volume = 1709.259 Å³
Starting moments: Σ|m| = 36 μB on 36 of 36 sites
SCF iter   1: F=-155338.445190 eV  dr2=3.99e2  M=-0.171 μB ∫|m|=4.598 μB
SCF iter   2: F=-155564.228406 eV  dr2=1.41e2  M=-0.067 μB ∫|m|=4.152 μB
SCF iter  11: F=-155679.492261 eV  dr2=3.00e-1  M=-0.132 μB ∫|m|=0.808 μB
SCF iter  21: F=-155680.042383 eV  dr2=4.01e-7  M=-0.986 μB ∫|m|=5.755 μB
SCF converged after 21 iterations
Magnetization: -0.9860 μB (157.5070 up, 158.4930 down)
Absolute magnetization: 5.7637 μB (∫|ρ↑−ρ↓|, with the PAW one-centre terms)
E sigma→0 (E₀):  -155680.040159 eV

Our DFT code, spin-polarised r²SCAN, polymorph S321, seeded moments: opposed 2 (some lines and columns)
Crystal: 36 atoms, lattice volume = 1709.259 Å³
Starting moments: Σ|m| = 36 μB on 36 of 36 sites
SCF iter   1: F=-155332.279955 eV  dr2=4.06e2  M=0.907 μB ∫|m|=4.761 μB
SCF iter   2: F=-155578.582537 eV  dr2=1.25e2  M=0.372 μB ∫|m|=3.598 μB
SCF iter  10: F=-155679.131465 eV  dr2=8.78e-1  M=-0.686 μB ∫|m|=1.731 μB
SCF iter  19: F=-155680.036785 eV  dr2=9.56e-8  M=0.058 μB ∫|m|=5.568 μB
SCF converged after 19 iterations
Magnetization: 0.0579 μB (158.0290 up, 157.9710 down)
Absolute magnetization: 5.5761 μB (∫|ρ↑−ρ↓|, with the PAW one-centre terms)
E sigma→0 (E₀):  -155680.033528 eV

Our DFT code, spin-polarised r²SCAN, polymorph S321, seeded moments: after the fixed-moment scan (some lines and columns)
Crystal: 36 atoms, lattice volume = 1709.259 Å³
Starting moments: Σ|m| = 0.54 μB on 4 of 36 sites
SCF iter   1: F=-155336.178844 eV  dr2=4.03e2  M=0.004 μB ∫|m|=0.092 μB
SCF iter   2: F=-155565.684801 eV  dr2=1.41e2  M=0.001 μB ∫|m|=0.060 μB
SCF iter  61: F=-155680.019802 eV  dr2=1.12e-5  M=0.122 μB ∫|m|=5.365 μB
SCF iter 120: F=-155680.019322 eV  dr2=1.56e-6  M=0.152 μB ∫|m|=5.360 μB
SCF converged after 120 iterations
Magnetization: 0.1519 μB (158.0759 up, 157.9241 down)
Absolute magnetization: 5.3688 μB (∫|ρ↑−ρ↓|, with the PAW one-centre terms)
E sigma→0 (E₀):  -155680.015629 eV

Fixed total moments in r²SCAN, polymorph S321. The parallel start kept small moments, so its end isn't the state with M = 0
M (μB a cell)  E (eV)         above that end (meV a cell)
0.9            -155680.03811  -49.18
1.8            -155679.92627  62.66
3.6            -155679.97954  9.39
7.2            -155679.58655  402.38
14.4           -155677.09738  2891.55
